# Adsorption in HSE06 for F1-1: SmMgScInF11

Its self-consistent runs, the preliminary ones and those for corrections included. Energies and band edges depend on the cutoff and k-points, and different programs and functionals share no zero. A gap that is reported also takes in k-points off these meshes
| Program | Functional | Cutoff (eV) | Cell | Å³/atom | k-points | Energy (eV) | Band edges on its mesh (eV) | Pressure (GPa) | Largest force (eV/Å) |
| --- | --- | --- | --- | --- | --- | --- | --- | --- | --- |
| Our DFT code | pbesol (4f in the core) | 500 | Sm4Mg4Sc4In4F44 | 12.884 | 6 | −101824.52660 | 3.0819 8.5387 | 0.754 | 0.2212 |
| Our DFT code | pbesol (4f in the core) | 500 | Sm4Mg4Sc4In4F44 | 13.065 | 6 | −101824.61041 | 2.9220 8.2954 | 0.008 | 0.0123 |
| Our DFT code | pbesol (4f in the core) | 500 | Sm4Mg4Sc4In4F44 | 13.065 | 18 | −101824.61034 | 2.9220 8.2955 | 0.008 | 0.0123 |
| Our DFT code | pbesol (4f in the core) | 500 | Mg4F44Sc4Sm4In4 | 28.633 | 4 | −101819.76183 | −3.4029 1.4687 | −0.226 | 0.0195 |
| Our DFT code | pbesol (spin, 4f in the core) | 500 | Mg4F44Sc4Sm4In4H1 | 28.163 | 4 | −101832.19966 |  | −0.209 | 1.6308 |
| Our DFT code | pbesol (spin, 4f in the core) | 500 | Mg4F44Sc4Sm4In4H1 | 28.163 | 4 | −101832.20007 |  | −0.209 | 1.6170 |
| Our DFT code | pbesol (spin, 4f in the core) | 500 | Mg4F44Sc4Sm4In4H1 | 28.163 | 4 | −101832.67450 |  | −0.132 | 1.5747 |
| Our DFT code | pbesol (4f in the core) | 500 | Mg4F44Sc4Sm4In4H1 | 28.163 | 4 | −101833.29881 |  | 0.429 | 1.2857 |
| Our DFT code | pbesol (spin, 4f in the core) | 500 | Mg4F44Sc4Sm4In4H1 | 28.163 | 4 | −101833.34847 |  | 0.421 | 1.2857 |
| Our DFT code | pbesol (4f in the core) | 500 | Mg4F44Sc4Sm4In4H1 | 28.163 | 4 | −101833.11772 |  | 0.342 | 1.3417 |
| Our DFT code | pbesol (spin, 4f in the core) | 500 | Mg4F44Sc4Sm4In4H1 | 28.163 | 4 | −101833.15939 |  | 0.338 | 1.3489 |
| Our DFT code | pbesol (spin, 4f in the core) | 500 | Mg4F44Sc4Sm4In4H1 | 28.163 | 4 | −101833.16209 |  | 0.336 | 1.3274 |
| Our DFT code | pbesol (spin, 4f in the core) | 500 | Mg4F44Sc4Sm4In4H1 | 28.163 | 4 | −101833.12584 |  | 0.298 | 1.2627 |
| Our DFT code | pbesol | 500 | H2 | 975.000 | 1 | −31.22201 | −10.1241 −0.0913 | −0.000 | 0.0100 |
